# Phonons of RbMgI3 in DFT: RbMg2Tl4HgI10

Calculated with VASP (r²SCAN+rVV10) and phonopy.

## The displacements

| Run | Atom | Displacement (Å) | Energy above the undisplaced cell (meV) | Restoring force over displacement (eV/Å²) | Electronic steps |
| --- | --- | --- | --- | --- | --- |
| 1 | Mg 1 | 0.0122 0.0158 0.0000 | 0.45 | 2.758 | 13 |
| 2 | Mg 1 | 0.0000 0.0000 0.0200 | 0.85 | 3.976 | 12 |
| 3 | Rb 13 | 0.0122 0.0158 0.0000 | 0.24 | 1.567 | 13 |
| 4 | Rb 13 | 0.0000 0.0000 0.0200 | 0.07 | 1.489 | 13 |
| 5 | I 25 | 0.0122 0.0158 0.0000 | 0.38 | 2.174 | 13 |
| 6 | I 25 | 0.0000 0.0000 0.0200 | 0.33 | 3.626 | 13 |
| 7 | I 28 | 0.0122 0.0158 0.0000 | 0.44 | 3.039 | 13 |
| 8 | I 28 | 0.0000 0.0000 0.0200 | 0.16 | 2.276 | 12 |
| 9 | I 31 | 0.0122 0.0158 0.0000 | 0.43 | 2.670 | 13 |
| 10 | I 31 | 0.0000 0.0000 0.0200 | 0.63 | 3.376 | 12 |
| 11 | Mg 1 | −0.0122 −0.0158 0.0000 | 0.65 | 2.750 | 13 |
| 12 | Mg 1 | 0.0000 0.0000 −0.0200 | 0.73 | 3.905 | 13 |
| 13 | Rb 13 | −0.0122 −0.0158 0.0000 | 0.38 | 1.565 | 13 |
| 14 | Rb 13 | 0.0000 0.0000 −0.0200 | 0.53 | 1.472 | 12 |
| 15 | I 25 | −0.0122 −0.0158 0.0000 | 0.49 | 2.187 | 13 |
| 16 | I 25 | 0.0000 0.0000 −0.0200 | 1.08 | 3.467 | 13 |
| 17 | I 28 | −0.0122 −0.0158 0.0000 | 0.75 | 2.943 | 13 |
| 18 | I 28 | 0.0000 0.0000 −0.0200 | 0.75 | 2.270 | 12 |
| 19 | I 31 | −0.0122 −0.0158 0.0000 | 0.65 | 2.770 | 13 |
| 20 | I 31 | 0.0000 0.0000 −0.0200 | 0.74 | 3.445 | 13 |

## The run that the report quotes

```
DAV:   6    -0.120039164862E+04    0.34864E-03   -0.15804E-03   792   0.644E-02    0.838E-01
DAV:   7    -0.120039149935E+04    0.14927E-03   -0.19477E-04   712   0.213E-02    0.835E-01
DAV:   8    -0.120039116510E+04    0.33425E-03   -0.11120E-03   592   0.583E-02    0.341E-01
DAV:   9    -0.120039116320E+04    0.18955E-05   -0.13985E-04   616   0.189E-02    0.130E-01
DAV:  10    -0.120039114390E+04    0.19306E-04   -0.35933E-05   704   0.122E-02    0.143E-01
DAV:  11    -0.120039113623E+04    0.76685E-05   -0.39796E-05   656   0.111E-02    0.121E-01
DAV:  12    -0.120039113534E+04    0.88632E-06   -0.14907E-05   576   0.645E-03
   1 F= -.12003911E+04 E0= -.12003911E+04  d E =-.334575E-16
```

```
  FREE ENERGIE OF THE ION-ELECTRON SYSTEM (eV)
  ---------------------------------------------------
  free  energy   TOTEN  =     -1200.39113534 eV

  energy  without entropy=    -1200.39113534  energy(sigma->0) =    -1200.39113534
 POSITION                                       TOTAL-FORCE (eV/Angst)
 -----------------------------------------------------------------------------------
      6.73199     12.06634      9.25215        -0.006366     -0.000000     -0.082763
      6.73199      7.67858      9.23215         0.012490      0.000478     -0.007423
      6.73199      3.29082      9.23215         0.012490     -0.000478     -0.007423
      3.46132      9.87246      7.39846        -0.004921      0.006333     -0.003041
      3.46132      5.48470      7.39846        -0.007910      0.000000      0.002083
      3.46132      1.09694      7.39846        -0.004921     -0.006333     -0.003041
      8.55797      9.87246      0.91685        -0.008975     -0.000279     -0.000709
      8.55797      5.48470      0.91685        -0.008451      0.000000     -0.002281
      8.55797      1.09694      0.91685        -0.008975      0.000279     -0.000709
      1.63533     12.06634     15.71377         0.008904      0.000000      0.005478
      1.63533      7.67858     15.71377         0.008982     -0.000770      0.004338
      1.63533      3.29082     15.71377         0.008982      0.000770      0.004338
      9.53586     12.06634      5.43221         0.003896     -0.000000      0.013524
      9.53586      7.67858      5.43221         0.005504      0.000711      0.012226
      9.53586      3.29082      5.43221         0.005504     -0.000711      0.012226
      0.65745      9.87246     11.19840        -0.004191     -0.001756     -0.013573
      0.65745      5.48470     11.19840        -0.005513     -0.000000     -0.012291
      0.65745      1.09694     11.19840        -0.004191      0.001756     -0.013573
      5.75410      9.87246     13.74751        -0.007160     -0.002059      0.013683
      5.75410      5.48470     13.74751        -0.005676      0.000000      0.011833
      5.75410      1.09694     13.74751        -0.007160      0.002059      0.013683
      4.43921     12.06634      2.88310         0.005871      0.000000     -0.008594
      4.43921      7.67858      2.88310         0.005554      0.000352     -0.010795
      4.43921      3.29082      2.88310         0.005554     -0.000352     -0.010795
      2.25571      9.87246      4.85256         0.002793     -0.001236      0.018336
      2.25571      5.48470      4.85256         0.004275     -0.000000      0.019106
      2.25571      1.09694      4.85256         0.002793      0.001236      0.018336
      6.84724     12.06634     16.56016         0.012594     -0.000000      0.012947
      6.84724      7.67858     16.56016         0.012754      0.000157      0.013714
      6.84724      3.29082     16.56016         0.012754     -0.000157      0.013714
      0.26215     12.06634      1.69509         0.008653      0.000000      0.001357
      0.26215      7.67858      1.69509         0.008717      0.000071      0.001538
      0.26215      3.29082      1.69509         0.008717     -0.000071      0.001538
      5.35880     12.06634      6.62021         0.012095     -0.000000      0.017656
      5.35880      7.67858      6.62021         0.008171     -0.000718     -0.001336
      5.35880      3.29082      6.62021         0.008171      0.000718     -0.001336
      1.75059     12.06634      8.38575         0.011515      0.000000     -0.012135
      1.75059      7.67858      8.38575         0.014128      0.000156     -0.013476
      1.75059      3.29082      8.38575         0.014128     -0.000156     -0.013476
      4.83450      9.87246     10.01040        -0.011037     -0.001839      0.010241
      4.83450      5.48470     10.01040        -0.008441     -0.000000      0.003735
      4.83450      1.09694     10.01040        -0.011037      0.001839      0.010241
      2.84095     12.06634     13.16787        -0.004237     -0.000000      0.018416
      2.84095      7.67858     13.16787        -0.004459      0.000284      0.019094
      2.84095      3.29082     13.16787        -0.004459     -0.000284      0.019094
      9.93116      9.87246     14.93552        -0.008915      0.000591     -0.003924
      9.93116      5.48470     14.93552        -0.008518     -0.000000     -0.003037
      9.93116      1.09694     14.93552        -0.008915     -0.000591     -0.003924
      3.34607      9.87246      0.07045        -0.013195      0.000047     -0.015309
      3.34607      5.48470      0.07045        -0.012944      0.000000     -0.014884
      3.34607      1.09694      0.07045        -0.013195     -0.000047     -0.015309
      7.35236      9.87246      3.46274         0.004933     -0.000197     -0.020855
      7.35236      5.48470      3.46274         0.004526     -0.000000     -0.019855
      7.35236      1.09694      3.46274         0.004933      0.000197     -0.020855
      8.44272      9.87246      8.24486        -0.018384      0.002756      0.021126
      8.44272      5.48470      8.24486        -0.013135      0.000000      0.015266
      8.44272      1.09694      8.24486        -0.018384     -0.002756      0.021126
      7.93760     12.06634     11.77805         0.012757      0.000000      0.022060
      7.93760      7.67858     11.77805        -0.004735      0.000749     -0.017666
      7.93760      3.29082     11.77805        -0.004735     -0.000749     -0.017666
 -----------------------------------------------------------------------------------
    total drift:                                0.000091      0.000000      0.000020
```

## Frequencies at the wave vectors that the supercell holds, in THz

(0.333, 0.000, 0.000): 1.13 1.18 1.19 1.29 1.33 1.37 1.38 1.44 1.48 1.49 1.51 1.52 1.63 1.65 1.66 1.80 1.80 1.80 1.87 1.87 1.94 1.97 2.06 2.06 2.07 2.10 2.19 2.20 2.21 2.31 2.33 2.36 2.40 2.48 2.55 2.56 2.58 2.60 2.66 2.69 2.70 2.79 2.80 2.88 3.05 3.05 3.09 3.11 4.40 4.43 4.46 4.48 5.36 5.40 5.82 6.07 6.81 6.93 7.06 7.11
